# Phonons of Zn4B6O13 in DFT: Zn3BP3O12

Calculated with VASP (r²SCAN+rVV10) and phonopy.

## The displacements

| Run | Atom | Displacement (Å) | Energy above the undisplaced cell (meV) | Restoring force over displacement (eV/Å²) | Electronic steps |
| --- | --- | --- | --- | --- | --- |
| 1 | Zn 1 | 0.0141 0.0141 0.0000 | 3.19 | 13.706 | 13 |
| 2 | B 17 | −0.0141 0.0000 0.0141 | 7.20 | 30.074 | 13 |
| 3 | O 41 | 0.0000 0.0141 −0.0141 | 5.80 | 23.868 | 14 |
| 4 | O 41 | 0.0141 0.0141 0.0000 | 6.71 | 27.647 | 13 |
| 5 | O 89 | 0.0000 0.0141 −0.0141 | 3.24 | 12.969 | 13 |
| 6 | Zn 1 | −0.0141 −0.0141 0.0000 | 2.72 | 13.392 | 13 |
| 7 | B 17 | 0.0141 0.0000 −0.0141 | 7.36 | 31.282 | 13 |
| 8 | O 41 | 0.0000 −0.0141 0.0141 | 6.17 | 24.521 | 13 |
| 9 | O 41 | −0.0141 −0.0141 0.0000 | 6.83 | 28.583 | 13 |
| 10 | O 89 | 0.0000 −0.0141 0.0141 | 3.23 | 12.971 | 13 |

## The run that the report quotes

```
DAV:   7    -0.825356329228E+03   -0.31751E-04   -0.76282E-04  1072   0.482E-01    0.200E-02
DAV:   8    -0.825356335393E+03   -0.61654E-05   -0.34288E-04  1144   0.166E-01    0.614E-03
DAV:   9    -0.825356338115E+03   -0.27219E-05   -0.78240E-05   872   0.919E-02    0.667E-03
DAV:  10    -0.825356320101E+03    0.18014E-04   -0.23989E-05   752   0.103E-01    0.450E-03
DAV:  11    -0.825356309331E+03    0.10770E-04   -0.14075E-06   528   0.349E-02    0.275E-03
DAV:  12    -0.825356305183E+03    0.41482E-05   -0.13094E-06   528   0.274E-02    0.904E-04
DAV:  13    -0.825356303813E+03    0.13707E-05   -0.12135E-06   528   0.133E-02
   1 F= -.82535630E+03 E0= -.82535630E+03  d E =-.273045E-23
```

```
  FREE ENERGIE OF THE ION-ELECTRON SYSTEM (eV)
  ---------------------------------------------------
  free  energy   TOTEN  =      -825.35630381 eV

  energy  without entropy=     -825.35630381  energy(sigma->0) =     -825.35630381
 POSITION                                       TOTAL-FORCE (eV/Angst)
 -----------------------------------------------------------------------------------
      1.87699      7.45137     -3.73983        -0.424578     -0.019013      0.460202
     -1.86284     11.17706      0.00000         0.003241      0.003385     -0.002021
      1.86284      7.45137      3.72569         0.001288      0.000056     -0.002593
     -1.86284      3.72569      0.00000         0.003281     -0.003339     -0.002055
     -3.72569      9.31422      0.00000         0.002485      0.007702     -0.016772
     -0.00000      5.58853      3.72569         0.003988     -0.003413      0.001158
      3.72569      9.31422      0.00000        -0.004048     -0.006039     -0.003009
      0.00000      5.58853     -3.72569         0.014055      0.022625      0.018581
     -0.00000      9.31422     -3.72569         0.052769     -0.046258      0.042787
      3.72569      5.58853      0.00000         0.000504      0.003573     -0.000604
     -0.00000      9.31422      3.72569         0.003661      0.003719      0.000838
     -3.72569      5.58853      0.00000         0.006910     -0.010237     -0.014348
     -0.00000      3.72569      1.86284         0.001793     -0.004580      0.000668
      3.72569      7.45137     -1.86284        -0.009821     -0.007917      0.001270
     -0.00000     11.17706      1.86284         0.001839      0.002750      0.000766
     -3.72569      7.45137     -1.86284         0.005080      0.000111     -0.007291
     -3.72569      7.45137      1.86284         0.077382     -0.030828     -0.069207
     -0.00000     11.17706     -1.86284         0.001007     -0.013540     -0.003524
      3.72569      7.45137      1.86284         0.002527      0.000345     -0.000263
      0.00000      3.72569     -1.86284         0.001072      0.006666     -0.003543
      1.86284      3.72569      0.00000        -0.007183      0.010432     -0.004176
     -1.86284      7.45137      3.72569         0.014293      0.003382      0.012618
      1.86284     11.17706      0.00000        -0.007201     -0.007758     -0.004078
     -1.86284      7.45137     -3.72569         0.014151      0.003356     -0.000639
      1.04350      4.35986      1.04350        -0.002403     -0.003153     -0.006475
      4.76918      8.08554     -2.68219        -0.003022      0.002609     -0.016310
      1.04350     11.81123      1.04350        -0.003973     -0.001949     -0.005993
     -2.68219      8.08554     -2.68219        -0.011910     -0.002470     -0.000115
     -1.04350      3.09151      1.04350         0.003423      0.004108     -0.006228
      2.68219      6.81720     -2.68219         0.055696      0.013337     -0.073826
     -1.04350     10.54289      1.04350         0.002078     -0.000814     -0.003988
      2.68219     14.26857     -2.68219         0.004395      0.001395     -0.002965
      0.63417     10.13356     -4.76918         0.006677      0.018224     -0.017193
      4.35986      6.40787     -1.04350         0.001979      0.004261      0.010579
      0.63417     10.13356      2.68219        -0.003245      0.003370      0.006097
     -3.09151      6.40787     -1.04350        -0.006174      0.004857      0.011651
      1.04350      3.09151     -1.04350        -0.002019     -0.001263      0.007868
     -2.68219      6.81720      2.68219        -0.030782      0.015566     -0.001486
      1.04350     10.54289     -1.04350        -0.002484      0.012382      0.011847
      4.76918     14.26857     -4.76918        -0.009259     -0.001242      0.002548
     -1.04350      8.49487     -4.35986        -0.012456     -0.006232     -0.010743
      2.68219      4.76918     -0.63417         0.004696     -0.009504      0.003778
     -1.04350      8.49487      3.09151        -0.001141     -0.009011      0.000236
      2.68219     12.22056     -0.63417         0.009398      0.001735      0.005360
      2.68219     10.13356     -6.81720         0.009408     -0.006759      0.011126
     -1.04350      6.40787      4.35986         0.000490      0.008796     -0.005647
      2.68219     10.13356      0.63417         0.006953      0.007867     -0.000101
     -1.04350      6.40787     -3.09151        -0.000242     -0.000453     -0.004715
      1.04350      8.49487     -3.09151         0.089983     -0.055257     -0.107474
      4.76918     12.22056     -6.81720        -0.005753     -0.007615     -0.001123
      1.04350      8.49487      4.35986        -0.006526     -0.005401     -0.001186
     -2.68219      4.76918      0.63417        -0.010031      0.000508      0.001251
     -3.09151      8.49487      1.04350        -0.021049     -0.012562      0.017570
      0.63417     12.22056     -2.68219        -0.001017      0.000004     -0.007280
      4.35986      8.49487      1.04350        -0.001621     -0.004916     -0.004683
      0.63417      4.76918     -2.68219        -0.002356     -0.011605     -0.003312
     -4.35986      6.40787      1.04350        -0.001502      0.030129      0.017497
     -0.63417     10.13356     -2.68219        -0.014072      0.022661     -0.001058
      3.09151      6.40787      1.04350         0.001380      0.004232     -0.005903
      6.81720     10.13356     -2.68219        -0.000083      0.002707     -0.006878
      1.04350      6.40787     -4.35986         0.073325      0.021608     -0.085786
     -2.68219     10.13356     -0.63417        -0.010433      0.000119      0.007833
      1.04350      6.40787      3.09151        -0.006172      0.005214      0.002770
      4.76918     10.13356     -0.63417        -0.003537      0.007820      0.000557
      2.68219      8.08554     -4.76918         0.143642      0.038341     -0.149403
     -1.04350     11.81123     -1.04350         0.002331      0.001234      0.008634
      2.68219      8.08554      2.68219         0.003620     -0.001748      0.006811
     -1.04350      4.35986     -1.04350         0.003666     -0.003424      0.006980
     -4.35986      8.49487     -1.04350         0.001461     -0.004340      0.012665
     -0.63417      4.76918      2.68219        -0.001077     -0.002986      0.005219
      3.09151      8.49487     -1.04350         0.012593     -0.005710      0.009291
      6.81720     12.22056     -4.76918         0.001180     -0.006827      0.004024
      0.00000      0.00000      0.00000         0.004340      0.000718     -0.001345
     -3.72569      3.72569      3.72569        -0.000026      0.001627     -0.002071
      0.00000      7.45137      0.00000        -0.006844     -0.002467      0.010992
      3.72569     11.17706     -3.72569        -0.002476     -0.010849     -0.005197
      2.59054     10.04192     -4.86083        -0.022095      0.046138      0.000759
     -1.13514      6.31623      6.31623        -0.006183     -0.007451     -0.003199
     -4.86083      2.59054      2.59054        -0.004073     -0.005400     -0.005958
     -1.13514      6.31623     -1.13514         0.003747     -0.000482     -0.011194
     -1.13514      1.13514      1.13514        -0.007139      0.004580      0.012274
     -4.86083      4.86083      4.86083        -0.009721      0.011910      0.006016
     -1.13514      8.58651      1.13514         0.008122      0.004916     -0.000314
      2.59054     12.31220     -2.59054        -0.009167      0.004639      0.006221
     -6.31623      1.13514      6.31623         0.001794      0.005137     -0.007551
     -2.59054      4.86083      2.59054         0.007971     -0.006808     -0.002864
      1.13514      8.58651     -1.13514         0.004754     -0.007799     -0.052489
      4.86083     12.31220     -4.86083         0.008456      0.010140     -0.005617
     -6.31623      6.31623      1.13514        -0.017864     -0.021684      0.000488
     -2.59054      2.59054      4.86083         0.012544     -0.005929      0.001251
      1.13514      6.31623      1.13514         0.003858     -0.001729      0.001504
      4.86083     10.04192     -2.59054         0.007474     -0.002230      0.011210
 -----------------------------------------------------------------------------------
    total drift:                               -0.001037     -0.000103      0.000028
```

## Frequencies at the wave vectors that the supercell holds, in THz

(0.500, 0.500, 0.500): 3.66 3.66 3.66 4.35 4.35 4.35 5.03 5.03 5.03 5.73 5.73 6.22 6.22 6.22 7.65 7.65 7.65 8.36 9.93 9.93 10.56 10.56 10.56 13.39 13.39 13.39 13.92 13.92 13.92 14.23 14.54 14.54 14.54 17.47 17.47 17.47 17.75 17.75 17.75 18.60 18.60 21.04 21.04 23.21 23.21 23.21 24.30 26.50 26.50 26.50 27.07 27.07 27.07 27.16 27.16 27.16 28.49 28.49 28.49 29.38 30.27 30.27 30.27 31.25 32.27 32.27 35.12 35.12 35.12

(0.250, 0.250, 0.250): 3.75 3.75 3.85 3.85 3.85 4.45 4.45 4.45 5.65 5.65 5.65 6.41 6.41 6.41 6.97 6.97 7.60 8.92 9.22 9.22 9.22 11.19 11.19 11.83 11.83 11.83 14.46 14.46 14.46 15.04 15.04 15.04 16.47 17.09 17.09 17.09 17.59 18.70 18.70 18.70 21.51 21.51 21.51 22.10 22.10 24.13 24.13 24.13 26.17 26.17 26.17 26.60 26.60 26.60 26.73 27.06 27.06 29.97 29.97 29.97 31.01 31.01 32.09 32.09 32.09 33.12 33.12 33.12 34.88
